# Charges and bonding: CeCr2AgO8, polymorph S44

The nominal charges in CeCr2AgO8 are Ce +3, Cr +6, Ag +1 and O -2.

Charges and bonding of CeCr2AgO8 in polymorph S44
Structure: S44 (P-1), 24 atoms
Spins: parallel, the lowest order found in this cell; U − J: Ce 4.9 eV, as calculated in VASP for this composition, chosen within the range tried to match HSE06's gap
Method: Bader basins of the density in r²SCAN+U with rVV10, by critic2

Bader charges (e) and basin volumes (Å³), as each element's mean (± is the change with lighter settings, and at least 0.01)
Ce: +2.29 ± 0.01, nominal charge +3, volume 16.5
Cr: +2.13 ± 0.02, nominal charge +6, volume 7.5, sites from +2.11 to +2.15
Ag: +0.88 ± 0.01, nominal charge +1, volume 17.8
O: -0.93 ± 0.01, nominal charge -2, volume 14.7, sites from -1.05 to -0.78
Nominal charges are assumed with the formula, for every polymorph alike, and need not be this structure's oxidation states

Hirshfeld charges (e), as each element's mean
Ce +0.47, Cr +0.73, Ag +0.44, O -0.30

Least density on the line between neighbours (e/Å³), as a mean, with their mean distance and the ELF there
Cr–O: 1.57 at 1.65 Å, ELF 0.34
Ce–O: 0.35 at 2.44 Å, ELF 0.13
Ag–O: 0.31 at 2.37 Å, ELF 0.09

Range of the smooth density's electrostatic energy at the nuclei, among each element's sites (eV; not core levels: no exchange, correlation or one-centre terms)
Ce 0.00, Cr 0.23, Ag 0.00, O 0.60

Moments of 0.1 μB or more, in spheres (radii Ce 1.08 Å; the spin outside is missed, so projected moments can be larger)
Ce +0.93, +0.93

Wall time and hardware
r²SCAN+rVV10+U, self-consistent (for the charges), in VASP at 600 eV, 24 atoms of S44 (P-1), 36 k-points, 136 bands: 8443 s on 16 CPU cores (Intel(R) Xeon(R) Processor)
r²SCAN+rVV10+U, ELF of converged orbitals (for the charges), in VASP at 600 eV, 24 atoms of S44 (P-1), 36 k-points, 136 bands: 15 s on 16 CPU cores (Intel(R) Xeon(R) Processor)
r²SCAN+U, self-consistent (for the charges' error bars), in VASP at 500 eV, 24 atoms of S44 (P-1), 8 k-points, 136 bands: 920 s on 16 CPU cores (AMD EPYC)
HSE06, self-consistent from converged r²SCAN+U orbitals (for the charges' error bars; the 2 passes that it took to settle the electrons), in VASP at 500 eV, 24 atoms of S44 (P-1), 8 k-points, 132 bands: 25876 s on 16 CPU cores (AMD EPYC)
Bader basins in critic2, 24 atoms of S44 (P-1), grid 100×100×108: 3.4 s with 16 CPU threads (Intel(R) Xeon(R) Processor)
Hirshfeld charges in critic2, 24 atoms of S44 (P-1), grid 100×100×108: 9.7 s with 16 CPU threads (Intel(R) Xeon(R) Processor)
